# Fermi surface and conduction: Na4Tl2Zn12Ag3Hg3Au36, polymorph S1779

The nominal charges in Na4Tl2Zn12Ag3Hg3Au36 are Na +1, Tl +1, Zn +2, Ag +1, Hg +1 and Au -1.

The Fermi surface of state S1779, which stands for 100% of the polymorph at 300 K (VASP, r²SCAN without spin polarisation or U; no spin–orbit coupling; BoltzTraP2; directions are Cartesian; ± is the change on a mesh twice as coarse)
| Quantity at 300 K | Value |
| --- | --- |
| Bands that are partly filled | 7 |
| The widest one's width (eV) | 1.08 |
| States per eV and atom | 0.257 ± 0.007 |
| Mean σ/τ (10¹⁹ S/(m s)) | 14 ± 6 |
| Unscreened plasma energy along (0.04, 0.89, −0.46) (eV) | 2.2 ± 0.9 |
| Unscreened plasma energy along (−0.18, 0.46, 0.87) (eV) | 2.5 ± 0.7 |
| Unscreened plasma energy along (0.98, 0.05, 0.18) (eV) | 3.0 ± 0.6 |
| Root mean square speed (10⁶ m/s) | 0.41 |
| Resistivity times free path, for grains side by side (10⁻¹⁶ Ω m²) | 33 ± 10 |
| Seebeck coefficient with one time between collisions (μV/K) | −1 ± 4 |

Conditions
The cell has an odd number of electrons, so without spin polarisation it must come out as a metal. A doubled cell or magnetic order may open a gap, and this calculation tried neither. Two bands touch within 0.1 eV of the Fermi level. The Fourier series rounds that crossing, which tends to make the density of states too high and the speeds too low. Spin–orbit coupling, which is strong on Au, Hg and Tl, may split bands and reshape the sheets.

Wall time and hardware
VASP, r²SCAN, the density and the bands on the dense mesh, with their sums; 60 atoms; 9766 s on 60 CPUs (AMD EPYC)
